# Excerpts of the magnetic runs: NaFeCuO2 (part 4 of 5)

These runs are our DFT code's, and start from VASP's structure. Unless another functional is named they are based on r²SCAN, with a Hubbard U where the polymorph has one.

The nominal charges in NaFeCuO2 are Na +1, Fe +2, Cu +1 and O -2.

The order that is called the lowest from here on, polymorph S5
uuuuuuuuuuuu in 100/010/001

Heisenberg fit, E = −Σ J s·s′ over pairs of unit spins within 10.5 Å, polymorph S5: 33 orders, rms energy 142.867 meV, rms miss of an order that is left out 8.576 meV
pair   distance (Å)  pairs a cell  J (meV)         error (meV)
Fe–Fe  3.00–3.06     36            5.601           0.167
Fe–Fe  5.20–5.29     36            -0.360          0.192
Fe–Fe  5.53–5.72     18            -0.196          0.229
Fe–Fe  6.01–6.09     36            -0.913          0.128
Fe–Fe  6.32–6.47     18            0.033           0.163
Fe–Fe  6.97–7.16     36            0.108           0.115
Fe–Fe  7.94–8.07     72            -0.013          0.062
Fe–Fe  8.18–8.34     36            not determined
Fe–Fe  8.72–8.87     18            not determined
Fe–Fe  9.01–9.20     38            not determined
Fe–Fe  9.24–9.36     34            not determined
Fe–Fe  9.80–9.97     6             not determined
Fe–Fe  10.11–10.29   35            not determined
Fe–Fe  10.32–10.50   48            not determined




Classical Monte Carlo on the fitted couplings, without anisotropy, polymorph S5. Those that aren't determined keep the damped fit's own values. The order parameter m is the root of the spins' share in their strongest wavevector, and the other columns are the largest cell's. χ is from the net moment's mean square with nothing subtracted, so in a cell with a net moment it grows with the cell
T (K)  m, 480 spins  m, 672 spins  m, 3840 spins  C (k_B a spin)  χ (μB/T a spin)  net moment / saturation  wavevector
12.8   0.879         0.880         0.865          0.77            819              0.864                    0 0 0
17.1   0.840         0.831         0.817          1.01            551              0.817                    0 0 0
21.1   0.796         0.791         0.755          1.06            380              0.753                    0 0 0
28     0.729         0.691         0.665          1.25            222              0.663                    0 0 0
37.1   0.602         0.608         0.474          1.56            83.6             0.467                    0 0 0
49.3   0.384         0.344         0.186          1.20            2.6              0.089                    0 0.25 0
61     0.336         0.303         0.150          1.28            0.791            0.055                    0 0.25 0
77     0.317         0.281         0.132          0.69            0.252            0.034                    0 0.5 0.25
100    0.298         0.261         0.120          0.65            0.14             0.029                    0 0.25 0.25

Peaks in that Monte Carlo, polymorph S5
spins  peak of m's variance (K)  maximum of smoothed C (K)  its height (k_B a spin)
480    35.35                     42.8                       1.46
672    41.92                     42.8                       1.32
3840   41.95                     37.1                       1.43
peak of m's variance for 8 sets of couplings drawn from the fit's errors, each cooled through half as many temperatures, 480 spins (K): 45.29, 29.68, 49.94, 42.45, 13.22, 40.57, 19.81, 37.34
their standard deviation (K): 12.84
m at the lowest temperature (2 K), from the smallest cell to the largest: 0.982, 0.982, 0.979
the largest cell's strongest wavevector at the 40 temperatures below the peak: 0 0 0 at 40
its highest m there: 0.979

The lowest order after its own relaxation in r²SCAN+U+D4, polymorph S5
state         atoms  volume (Å³ an atom)  space group  E (eV)         gap (eV)  moments (μB)
lowest order  60     11.998               P1           -164912.05096  0.0       O |m| 0.25 to 0.31 Fe |m| 4.04 to 4.06



Our DFT code, the lowest of the runs with spin–orbit coupling, polymorph S5. Fully relativistic potentials give this energy a zero of its own.
Magnetization: |M| = 59.9682 μB,  M = (-0.7735, +55.1552, -23.5265) μB
E sigma→0 (E₀):  -164870.641760 eV
--- Hubbard shell moments (per corrected site; Tr N in electrons; μ in μ_B) ---
  shell 0 (Fe): Tr N=5.7155  μ_S=(-0.0548, +3.9060, -1.6661)  μ_L=(-0.0002, +0.0119, -0.0050)  μ=(-0.0549, +3.9179, -1.6711)
  shell 1 (Fe): Tr N=5.7192  μ_S=(-0.0547, +3.9007, -1.6638)  μ_L=(-0.0002, +0.0135, -0.0056)  μ=(-0.0549, +3.9142, -1.6695)
  shell 2 (Fe): Tr N=5.7174  μ_S=(-0.0548, +3.9043, -1.6654)  μ_L=(-0.0002, +0.0118, -0.0050)  μ=(-0.0549, +3.9162, -1.6704)
  shell 3 (Fe): Tr N=5.7166  μ_S=(-0.0548, +3.9051, -1.6657)  μ_L=(-0.0002, +0.0117, -0.0049)  μ=(-0.0549, +3.9168, -1.6706)
  shell 4 (Fe): Tr N=5.7190  μ_S=(-0.0547, +3.9014, -1.6641)  μ_L=(-0.0002, +0.0124, -0.0056)  μ=(-0.0549, +3.9137, -1.6697)
  (the other shells' lines are left out)



On the structure relaxed in HSE06+D4, polymorph S5 (60 atoms, Cm, 11.888 Å³ an atom). The gaps are between the points of a coarse k-mesh, and so are upper limits
method and order        E (eV)         gap (eV)  net moment (μB)  moments (μB)
HSE06+D4, lowest order  -164714.56645  0.0       59.5             O |m| 0.27 to 0.33 Fe |m| 4.01 to 4.04

The lowest order's own cell after that relaxation, and its moments over 0.3 μB, polymorph S5
a =   3.0089   0.0175  -0.0075  (Å; length 3.009)
b =   1.4038  15.7099   0.1155  (Å; length 15.773)
c =   0.0166   3.7798  15.1263  (Å; length 15.591)
element  fractional position   moment (μB)
O        0.5451 0.9101 0.9901  +0.32
O        0.9402 0.1216 0.9944  +0.32
O        0.1165 0.7663 0.9689  +0.31
O        0.0439 0.9126 0.8239  +0.33
O        0.9396 0.1229 0.3225  +0.32
O        0.3702 0.2625 0.3472  +0.31
O        0.6128 0.7740 0.8015  +0.33
O        0.0448 0.9105 0.1554  +0.32
O        0.4380 0.1261 0.1574  +0.32
O        0.0440 0.9129 0.4880  +0.32
O        0.4424 0.1173 0.4916  +0.32
O        0.8735 0.2561 0.5140  +0.33
O        0.6126 0.7748 0.4674  +0.30
O        0.5435 0.9137 0.3201  +0.32
O        0.4416 0.1188 0.8272  +0.32
O        0.8728 0.2573 0.8466  +0.30
O        0.5435 0.9136 0.6550  +0.32
O        0.9426 0.1169 0.6606  +0.32
O        0.3725 0.2580 0.6789  +0.31
O        0.1134 0.7731 0.6359  +0.32
Fe       0.0803 0.8391 0.0609  +4.04
Fe       0.9030 0.1965 0.0838  +4.04
Fe       0.5799 0.8400 0.8943  +4.01
Fe       0.9062 0.1902 0.4209  +4.01
Fe       0.0786 0.8431 0.7278  +4.03
Fe       0.4039 0.1949 0.2520  +4.04
Fe       0.5802 0.8398 0.5636  +4.03
Fe       0.4077 0.1873 0.5873  +4.03
Fe       0.0787 0.8428 0.3967  +4.02
Fe       0.4060 0.1904 0.9179  +4.02
Fe       0.5788 0.8422 0.2298  +4.02
Fe       0.9056 0.1914 0.7513  +4.02

Starting structure, polymorph S52, as r²SCAN+rVV10 relaxed it
atoms  volume (Å³ an atom)
60     11.792

Our DFT code, linear response in r²SCAN+U, polymorph S52, in a first state, with U in = Fe 4.0 eV, cell repeated 1×1×1
Crystal: 60 atoms, lattice volume = 707.549 Å³
Fe (atom 36 and its equivalents): n₀ = 5.7373, χ₀ = -0.2296 eV⁻¹, χ = -0.1091 eV⁻¹, U = 4.812 eV
Fe (atom 37 and its equivalents): n₀ = 5.7623, χ₀ = -0.2470 eV⁻¹, χ = -0.1150 eV⁻¹, U = 4.645 eV
Fe (atom 38 and its equivalents): n₀ = 5.7418, χ₀ = -0.1809 eV⁻¹, χ = -0.1061 eV⁻¹, U = 3.900 eV
Fe (atom 39 and its equivalents): n₀ = 5.7391, χ₀ = -0.1811 eV⁻¹, χ = -0.1062 eV⁻¹, U = 3.889 eV
Fe (atom 40 and its equivalents): n₀ = 5.7411, χ₀ = -0.1897 eV⁻¹, χ = -0.1072 eV⁻¹, U = 4.053 eV
Fe (atom 41 and its equivalents): n₀ = 5.7403, χ₀ = -0.1926 eV⁻¹, χ = -0.1076 eV⁻¹, U = 4.099 eV
Fe (atom 42 and its equivalents): n₀ = 5.7485, χ₀ = -0.2099 eV⁻¹, χ = -0.1104 eV⁻¹, U = 4.294 eV
Fe (atom 43 and its equivalents): n₀ = 5.7400, χ₀ = -0.1854 eV⁻¹, χ = -0.1070 eV⁻¹, U = 3.954 eV
(the other sites' lines are left out, though they count in each element's mean)

Our DFT code, linear response in r²SCAN+U, polymorph S52, in the lowest state of the search below, with U in = Fe 4.27 eV, cell repeated 1×1×1
Crystal: 60 atoms, lattice volume = 707.549 Å³
Fe (atom 36 and its equivalents): n₀ = 5.7287, χ₀ = -0.1865 eV⁻¹, χ = -0.1072 eV⁻¹, U = 3.964 eV
Fe (atom 37 and its equivalents): n₀ = 5.7532, χ₀ = -0.2367 eV⁻¹, χ = -0.1135 eV⁻¹, U = 4.584 eV
Fe (atom 38 and its equivalents): n₀ = 5.7333, χ₀ = -0.1774 eV⁻¹, χ = -0.1051 eV⁻¹, U = 3.873 eV
Fe (atom 39 and its equivalents): n₀ = 5.7306, χ₀ = -0.1739 eV⁻¹, χ = -0.1048 eV⁻¹, U = 3.788 eV
Fe (atom 40 and its equivalents): n₀ = 5.7325, χ₀ = -0.1856 eV⁻¹, χ = -0.1062 eV⁻¹, U = 4.030 eV
Fe (atom 41 and its equivalents): n₀ = 5.7318, χ₀ = -0.1787 eV⁻¹, χ = -0.1062 eV⁻¹, U = 3.822 eV
Fe (atom 42 and its equivalents): n₀ = 5.7396, χ₀ = -0.2042 eV⁻¹, χ = -0.1092 eV⁻¹, U = 4.257 eV
Fe (atom 43 and its equivalents): n₀ = 5.7313, χ₀ = -0.1850 eV⁻¹, χ = -0.1062 eV⁻¹, U = 4.011 eV
(the other sites' lines are left out, though they count in each element's mean)



Occupation-matrix control in r²SCAN+U, polymorph S52, Fe with 6 electrons: 9 of 9 starts converged (the shell has 5 high-spin fillings), and the lowest 9 are listed
start                         above lowest (eV an ion)  gap (eV)  moments (μB)
↑ z2 xz yz x2-y2 xy, ↓ x2-y2  0.0000                    0.00      O |m| 0.26 to 0.31 Fe |m| 4.01 to 4.06
↑ z2 xz yz x2-y2 xy, ↓ z2     0.0000                    0.00      O |m| 0.26 to 0.31 Fe |m| 4.01 to 4.06
↑ z2 xz yz x2-y2 xy, ↓ yz     0.4338                    0.00      O |m| 0.01 to 0.30 Fe |m| 3.02 to 4.06
↑ z2 xz yz x2-y2 xy, ↓ xy     0.6644                    0.00      O |m| 0.01 to 0.29 Fe |m| 2.97 to 4.06
↑ z2 xz yz x2-y2 xy, ↓ xz     0.7313                    0.00      O |m| 0.00 to 0.22 Fe |m| 2.95 to 4.06
↑ xz yz x2-y2 xy, ↓ xz yz     1.3221                    0.00      O |m| 0.07 to 0.14 Fe |m| 1.02 to 1.34
↑ xz yz x2-y2 xy, ↓ xz xy     1.3227                    0.00      O |m| 0.07 to 0.14 Fe |m| 1.02 to 1.33
↑ xz yz xy, ↓ xz yz xy        1.3245                    0.00      O |m| 0.07 to 0.14 Fe |m| 1.02 to 1.34
↑ xz x2-y2 xy, ↓ xz x2-y2 xy  1.3430                    0.00      O |m| 0.05 to 0.10 Fe |m| 0.37 to 1.12

Our DFT code, U-ramping in r²SCAN+U, polymorph S52 (some columns)
ramp step   1: up U = 0.0000 eV  F+E_penalty+E_count = -164924.67162563 eV  (n_scf = 51, accepted)
ramp step   2: up U = 0.2500 eV  F+E_penalty+E_count = -164923.57914525 eV  (n_scf = 25, accepted)
ramp step   3: up U = 0.5000 eV  F+E_penalty+E_count = -164922.49728079 eV  (n_scf = 26, accepted)
ramp step   4: up U = 1.0000 eV  F+E_penalty+E_count = -164920.36513500 eV  (n_scf = 32, accepted)
ramp step   5: up U = 1.5000 eV  F+E_penalty+E_count = -164918.27482644 eV  (n_scf = 36, accepted)
ramp step   6: up U = 2.2500 eV  F+E_penalty+E_count = -164915.21753774 eV  (n_scf = 38, accepted)
ramp step   7: up U = 3.0000 eV  F+E_penalty+E_count = -164912.25558670 eV  (n_scf = 42, accepted)
ramp step   8: up U = 3.7500 eV  F+E_penalty+E_count = -164909.39254042 eV  (n_scf = 35, accepted)
ramp step   9: up U = 4.2700 eV  F+E_penalty+E_count = -164907.46234812 eV  (n_scf = 28, accepted)

The routes to the ground state at that U, polymorph S52. Each is named for its start, which the run is free to leave. The fillings tried have the nominal charge's count of electrons, or one within an electron of it. Where none of them beat the state that the search began with, an element's lowest filling is that state's
route                          E (eV)         gap (eV)  moments (μB)
lowest of all                  -164907.45409  0.0       O |m| 0.26 to 0.31 Fe |m| 4.01 to 4.06
each element's lowest filling  -164907.45407  0.0       O |m| 0.26 to 0.31 Fe |m| 4.01 to 4.06
Our code's search              -164907.45409  0.0       O |m| 0.26 to 0.31 Fe |m| 4.01 to 4.06
U-ramping                      -164907.45409  0.0       O |m| 0.26 to 0.31 Fe |m| 4.01 to 4.06

The state that goes on, after relaxation of the cell and atoms in r²SCAN+U+D4, polymorph S52
state      atoms  volume (Å³ an atom)  space group  E (eV)         gap (eV)  moments (μB)
filling 1  60     11.978               P1           -164912.68941  0.0       O |m| 0.26 to 0.30 Fe |m| 4.02 to 4.06

The primitive cell to which the supercells and wavevectors below refer, and its spins, polymorph S52
a =   3.0001   0.0049   0.0027  (Å; length 3.000)
b =  -0.7338  15.3639   0.0499  (Å; length 15.381)
c =   0.0063  -2.5548  15.5822  (Å; length 15.790)
element  fractional position   moment (μB)
Fe       0.0716 0.1492 0.3812  +4.06
Fe       0.9794 0.7904 0.1051  +4.03
Fe       0.5658 0.1401 0.2132  +4.02
Fe       0.9961 0.7942 0.4405  +4.03
Fe       0.0628 0.1360 0.0463  +4.04
Fe       0.4954 0.7942 0.2741  +4.06
Fe       0.5644 0.1426 0.8829  +4.04
Fe       0.4922 0.7959 0.6053  +4.04
Fe       0.0672 0.1454 0.7167  +4.03
Fe       0.4663 0.7857 0.9373  +4.03
Fe       0.5704 0.1497 0.5501  +4.04
Fe       0.9833 0.7902 0.7711  +4.03

Collinear spin orders in r²SCAN+U, polymorph S52: the lowest 14 of 33, each against parallel spins in its own supercell (rows of the matrix on the primitive cell)
supercell    spins                     above parallel (meV a primitive cell)  gap (eV)
100/020/001  ddddddddududdddddddddddd  17.521                                 0.00
100/010/001  udududududud              31.461                                 0.00
100/010/001  uduududddddd              35.792                                 0.00
100/010/001  uuuddudduuuu              43.191                                 0.00
100/010/001  uduuddduudud              48.093                                 0.00
100/010/001  uduuuddudddu              53.074                                 0.00
100/010/001  uuuuuudddddd              55.242                                 0.00
100/010/001  ududddduuduu              57.721                                 0.00
100/011/002  uududuudddududududdududu  60.973                                 0.00
100/010/001  ududududduuu              63.538                                 0.00
100/010/001  uduudddududu              66.067                                 0.00
100/010/001  uuudduddduud              66.444                                 0.00
100/010/001  udduduududud              73.408                                 0.00
100/010/001  uuuddddudddd              78.243                                 0.00

The order that is called the lowest from here on, polymorph S52
uuuuuuuuuuuu in 100/010/001

Heisenberg fit, E = −Σ J s·s′ over pairs of unit spins within 10.5 Å, polymorph S52: 33 orders, rms energy 136.678 meV, rms miss of an order that is left out 11.066 meV
pair   distance (Å)  pairs a cell  J (meV)         error (meV)
Fe–Fe  3.00–3.08     36            5.752           0.157
Fe–Fe  5.18–5.31     36            -0.794          0.190
Fe–Fe  5.53–5.68     18            0.422           0.213
Fe–Fe  6.00–6.13     36            -0.848          0.136
Fe–Fe  6.29–6.46     18            0.209           0.177
Fe–Fe  6.97–7.15     36            0.008           0.114
Fe–Fe  7.91–8.08     72            not determined
Fe–Fe  8.15–8.33     32            not determined
Fe–Fe  8.35–8.39     4             not determined
Fe–Fe  8.70–8.89     17            not determined
Fe–Fe  8.92–9.11     30            not determined
Fe–Fe  9.12–9.31     33            not determined
Fe–Fe  9.32–9.42     10            not determined
Fe–Fe  9.81–9.98     8             not determined
Fe–Fe  10.04–10.24   24            not determined
Fe–Fe  10.24–10.44   33            not determined
Fe–Fe  10.44–10.50   12            not determined




Classical Monte Carlo on the fitted couplings, without anisotropy, polymorph S52. Those that aren't determined keep the damped fit's own values. The order parameter m is the root of the spins' share in their strongest wavevector, and the other columns are the largest cell's. χ is from the net moment's mean square with nothing subtracted, so in a cell with a net moment it grows with the cell
T (K)  m, 480 spins  m, 672 spins  m, 3840 spins  C (k_B a spin)  χ (μB/T a spin)  net moment / saturation  wavevector
12.1   0.881         0.883         0.858          0.95            850              0.858                    0 0 0
16.1   0.812         0.832         0.802          0.84            560              0.801                    0 0 0
20     0.771         0.737         0.748          0.92            392              0.748                    0 0 0
26.4   0.671         0.756         0.684          1.13            248              0.682                    0 0 0
35     0.648         0.640         0.531          1.25            112              0.529                    0 0 0
46.5   0.502         0.448         0.322          1.37            18.3             0.225                    0 0.25 0
57.5   0.360         0.324         0.173          1.28            1.7              0.076                    0 0.25 0
76.3   0.319         0.282         0.135          0.94            0.343            0.040                    0 0.25 0.75
94.4   0.299         0.264         0.121          0.49            0.16             0.030                    0.05 0 0.5

Peaks in that Monte Carlo, polymorph S52
spins  peak of m's variance (K)  maximum of smoothed C (K)  its height (k_B a spin)
480    11.5                      46.5                       1.59
672    32.92                     49.9                       1.65
3840   37.8                      40.4                       1.53
peak of m's variance for 8 sets of couplings drawn from the fit's errors, each cooled through half as many temperatures, 480 spins (K): 42.12, 28.93, 49.13, 40.44, 14.11, 37.42, 29.34, 13.64
their standard deviation (K): 12.93
m at the lowest temperature (2 K), from the smallest cell to the largest: 0.982, 0.981, 0.978
the largest cell's strongest wavevector at the 38 temperatures below the peak: 0 0 0 at 35; 0 0.25 0 at 3
its highest m there: 0.978

The lowest order after its own relaxation in r²SCAN+U+D4, polymorph S52
state         atoms  volume (Å³ an atom)  space group  E (eV)         gap (eV)  moments (μB)
lowest order  60     11.978               P1           -164912.68941  0.0       O |m| 0.26 to 0.30 Fe |m| 4.02 to 4.06


Our DFT code, the lowest of the runs with spin–orbit coupling, polymorph S52. Fully relativistic potentials give this energy a zero of its own.
Magnetization: |M| = 59.9674 μB,  M = (+0.3363, +56.8450, +19.0950) μB
E sigma→0 (E₀):  -164871.243376 eV
--- Hubbard shell moments (per corrected site; Tr N in electrons; μ in μ_B) ---
  shell 0 (Fe): Tr N=5.7224  μ_S=(+0.0237, +4.0193, +1.3501)  μ_L=(+0.0001, +0.0124, +0.0041)  μ=(+0.0238, +4.0317, +1.3542)
  shell 1 (Fe): Tr N=5.7367  μ_S=(+0.0237, +4.0046, +1.3451)  μ_L=(+0.0001, +0.0145, +0.0047)  μ=(+0.0238, +4.0190, +1.3498)
  shell 2 (Fe): Tr N=5.7268  μ_S=(+0.0237, +4.0153, +1.3488)  μ_L=(+0.0001, +0.0122, +0.0040)  μ=(+0.0238, +4.0275, +1.3528)
  shell 3 (Fe): Tr N=5.7239  μ_S=(+0.0237, +4.0177, +1.3495)  μ_L=(+0.0001, +0.0122, +0.0041)  μ=(+0.0238, +4.0298, +1.3536)
  shell 4 (Fe): Tr N=5.7271  μ_S=(+0.0237, +4.0132, +1.3481)  μ_L=(+0.0001, +0.0127, +0.0046)  μ=(+0.0238, +4.0259, +1.3527)
  (the other shells' lines are left out)



On the structure relaxed in HSE06+D4, polymorph S52 (60 atoms, P1, 10.976 Å³ an atom). The gaps are between the points of a coarse k-mesh, and so are upper limits
method and order        E (eV)        gap (eV)  net moment (μB)  moments (μB)
HSE06+D4, lowest order  -164709.5061  0.0       60.0             O |m| 0.28 to 0.33 Fe |m| 3.84 to 3.98
runs in which some moments turned over or changed size, to under a third, and which so ended in another state than they started in: that relaxation

The lowest order's own cell after that relaxation, and its moments over 0.3 μB, polymorph S52. Some moments turned over or were lost in that relaxation, so this is no longer the lowest order
a =   2.9079  -0.0173   0.0204  (Å; length 2.908)
b =  -0.8245  15.2181   0.1532  (Å; length 15.241)
c =   0.1174  -2.4183  14.8623  (Å; length 15.058)
element  fractional position   moment (μB)
Fe       0.0889 0.1451 0.3825  +0.93
Fe       0.9643 0.7914 0.1100  +2.54
Fe       0.5799 0.1386 0.2152  +0.91
Fe       0.0009 0.8006 0.4442  +0.91
Fe       0.0683 0.1332 0.0481  +0.92
Fe       0.5190 0.7976 0.2793  +0.93
Fe       0.5676 0.1385 0.8837  +0.92
Fe       0.4738 0.8007 0.6072  +0.92
Fe       0.0764 0.1441 0.7181  +0.92
Fe       0.4261 0.7855 0.9360  +3.98
Fe       0.5857 0.1477 0.5520  +0.93
Fe       0.9430 0.7944 0.7692  +0.93

Starting structure, polymorph S6, as r²SCAN+rVV10 relaxed it
atoms  volume (Å³ an atom)
60     11.738

Our DFT code, linear response in r²SCAN+U, polymorph S6, in a first state, with U in = Fe 4.0 eV, cell repeated 1×1×1
Crystal: 60 atoms, lattice volume = 704.278 Å³
Fe (atom 36 and its equivalents): n₀ = 5.7795, χ₀ = -1.0645 eV⁻¹, χ = -0.1451 eV⁻¹, U = 5.955 eV
Fe (atom 37 and its equivalents): n₀ = 5.7479, χ₀ = -0.1984 eV⁻¹, χ = -0.1083 eV⁻¹, U = 4.194 eV
Fe (atom 38 and its equivalents): n₀ = 5.7429, χ₀ = -0.2138 eV⁻¹, χ = -0.1111 eV⁻¹, U = 4.290 eV
Fe (atom 39 and its equivalents): n₀ = 5.7420, χ₀ = -0.1879 eV⁻¹, χ = -0.1072 eV⁻¹, U = 4.005 eV
Fe (atom 40 and its equivalents): n₀ = 5.7435, χ₀ = -0.1744 eV⁻¹, χ = -0.1049 eV⁻¹, U = 3.797 eV
Fe (atom 41 and its equivalents): n₀ = 5.7452, χ₀ = -0.2009 eV⁻¹, χ = -0.1092 eV⁻¹, U = 4.183 eV
Fe (atom 42 and its equivalents): n₀ = 5.7418, χ₀ = -0.1864 eV⁻¹, χ = -0.1069 eV⁻¹, U = 3.994 eV
Fe (atom 43 and its equivalents): n₀ = 5.7308, χ₀ = -0.1711 eV⁻¹, χ = -0.1043 eV⁻¹, U = 3.742 eV
(the other sites' lines are left out, though they count in each element's mean)

Our DFT code, linear response in r²SCAN+U, polymorph S6, in the lowest state of the search below, with U in = Fe 4.28 eV, cell repeated 1×1×1
Crystal: 60 atoms, lattice volume = 704.278 Å³
Fe (atom 36 and its equivalents): n₀ = 5.7468, χ₀ = -0.8502 eV⁻¹, χ = -0.1378 eV⁻¹, U = 6.066 eV
Fe (atom 37 and its equivalents): n₀ = 5.7395, χ₀ = -0.1946 eV⁻¹, χ = -0.1074 eV⁻¹, U = 4.177 eV
Fe (atom 38 and its equivalents): n₀ = 5.7339, χ₀ = -0.2198 eV⁻¹, χ = -0.1102 eV⁻¹, U = 4.468 eV
Fe (atom 39 and its equivalents): n₀ = 5.7335, χ₀ = -0.1851 eV⁻¹, χ = -0.1064 eV⁻¹, U = 3.997 eV
Fe (atom 40 and its equivalents): n₀ = 5.7352, χ₀ = -0.1745 eV⁻¹, χ = -0.1043 eV⁻¹, U = 3.853 eV
Fe (atom 41 and its equivalents): n₀ = 5.7367, χ₀ = -0.1974 eV⁻¹, χ = -0.1083 eV⁻¹, U = 4.171 eV
Fe (atom 42 and its equivalents): n₀ = 5.7333, χ₀ = -0.1836 eV⁻¹, χ = -0.1060 eV⁻¹, U = 3.986 eV
Fe (atom 43 and its equivalents): n₀ = 5.7221, χ₀ = -0.1708 eV⁻¹, χ = -0.1037 eV⁻¹, U = 3.785 eV
(the other sites' lines are left out, though they count in each element's mean)



Occupation-matrix control in r²SCAN+U, polymorph S6, Fe with 6 electrons: 9 of 9 starts converged (the shell has 5 high-spin fillings), and the lowest 9 are listed
start                         above lowest (eV an ion)  gap (eV)  moments (μB)
↑ z2 xz yz x2-y2 xy, ↓ z2     0.0000                    0.00      O |m| 0.26 to 0.31 Fe |m| 4.03 to 4.05
↑ z2 xz yz x2-y2 xy, ↓ x2-y2  0.0001                    0.00      O |m| 0.26 to 0.31 Fe |m| 4.03 to 4.05
↑ z2 xz yz x2-y2 xy, ↓ xz     0.7771                    0.00      O |m| 0.06 to 0.29 Fe |m| 2.94 to 4.04
↑ z2 xz yz x2-y2 xy, ↓ yz     0.7771                    0.00      O |m| 0.06 to 0.29 Fe |m| 2.94 to 4.04
↑ z2 xz yz x2-y2 xy, ↓ xy     0.9300                    0.00      O |m| 0.06 to 0.14 Fe |m| 2.96 to 3.14
↑ z2 xz yz xy, ↓ xz xy        1.3178                    0.00      O |m| 0.07 to 0.14 Fe |m| 1.02 to 1.35
↑ z2 xz yz xy, ↓ yz xy        1.3178                    0.00      O |m| 0.07 to 0.14 Fe |m| 1.02 to 1.36
↑ xz yz xy, ↓ xz yz xy        1.3226                    0.00      O |m| 0.07 to 0.14 Fe |m| 1.02 to 1.36
↑ z2 xz xy, ↓ z2 xz xy        1.3228                    0.00      O |m| 0.02 to 0.14 Fe |m| 1.02 to 1.36

Our DFT code, U-ramping in r²SCAN+U, polymorph S6 (some columns)
ramp step   1: up U = 0.0000 eV  F+E_penalty+E_count = -164925.12198222 eV  (n_scf = 50, accepted)
ramp step   2: up U = 0.2500 eV  F+E_penalty+E_count = -164924.03237271 eV  (n_scf = 19, accepted)
ramp step   3: up U = 0.5000 eV  F+E_penalty+E_count = -164922.95363854 eV  (n_scf = 19, accepted)
ramp step   4: up U = 1.0000 eV  F+E_penalty+E_count = -164920.82845833 eV  (n_scf = 27, accepted)
ramp step   5: up U = 1.5000 eV  F+E_penalty+E_count = -164918.74563125 eV  (n_scf = 29, accepted)
ramp step   6: up U = 2.2500 eV  F+E_penalty+E_count = -164915.69930473 eV  (n_scf = 35, accepted)
ramp step   7: up U = 3.0000 eV  F+E_penalty+E_count = -164912.74440989 eV  (n_scf = 39, accepted)
ramp step   8: up U = 3.7500 eV  F+E_penalty+E_count = -164909.87891002 eV  (n_scf = 38, accepted)
ramp step   9: up U = 4.2800 eV  F+E_penalty+E_count = -164907.90736402 eV  (n_scf = 31, accepted)

The routes to the ground state at that U, polymorph S6. Each is named for its start, which the run is free to leave. The fillings tried have the nominal charge's count of electrons, or one within an electron of it. Where none of them beat the state that the search began with, an element's lowest filling is that state's
route                          E (eV)         gap (eV)  moments (μB)
lowest of all                  -164907.90131  0.0       O |m| 0.26 to 0.31 Fe |m| 4.03 to 4.05
each element's lowest filling  -164907.9013   0.0       O |m| 0.26 to 0.31 Fe |m| 4.03 to 4.05
Our code's search              -164907.90068  0.0       O |m| 0.26 to 0.31 Fe |m| 4.03 to 4.05
U-ramping                      -164907.90068  0.0       O |m| 0.26 to 0.31 Fe |m| 4.03 to 4.05

The state that goes on, after relaxation of the cell and atoms in r²SCAN+U+D4, polymorph S6
state      atoms  volume (Å³ an atom)  space group  E (eV)         gap (eV)  moments (μB)
filling 1  60     11.918               Pm           -164912.91449  0.0       O |m| 0.26 to 0.31 Fe |m| 4.03 to 4.06

The primitive cell to which the supercells and wavevectors below refer, and its spins, polymorph S6
a =  -0.0000  -2.9991   0.0000  (Å; length 2.999)
b = -15.7275  -0.0000   0.0399  (Å; length 15.728)
c =   5.5212   0.0000 -15.1738  (Å; length 16.147)
element  fractional position   moment (μB)
Fe       0.9994 0.5855 0.9024  +4.05
Fe       0.9995 0.9333 0.2595  +4.03
Fe       0.4994 0.7565 0.9111  +4.05
Fe       0.9995 0.5986 0.2562  +4.04
Fe       0.9994 0.9255 0.9171  +4.03
Fe       0.4995 0.7655 0.2577  +4.04
Fe       0.4994 0.0891 0.9138  +4.04
Fe       0.4995 0.4320 0.2601  +4.05
Fe       0.9994 0.2510 0.9043  +4.04
Fe       0.4994 0.1032 0.2671  +4.04
Fe       0.4994 0.4168 0.9002  +4.04
Fe       0.9994 0.2690 0.2654  +4.05

Collinear spin orders in r²SCAN+U, polymorph S6: the lowest 14 of 33, each against parallel spins in its own supercell (rows of the matrix on the primitive cell)
supercell    spins                     above parallel (meV a primitive cell)  gap (eV)
100/020/001  ddddddddududdddddddddddd  19.883                                 0.00
100/010/001  ududududdddd              23.954                                 0.00
100/010/001  udududududud              28.759                                 0.00
100/010/001  uduudududddu              40.431                                 0.00
100/010/001  uudddddduuuu              43.819                                 0.00
100/010/001  uuuududdudud              47.887                                 0.00
100/010/001  uudududdudud              47.939                                 0.00
100/010/001  uuuduudddddd              54.155                                 0.00
100/010/002  duuududududuudduduududud  61.013                                 0.00
100/010/001  uduuddduudud              65.351                                 0.00
100/010/001  uuudddddduuu              65.501                                 0.00
100/010/001  uuuduudddudd              68.868                                 0.00
100/010/001  uuuuuuuududd              75.498                                 0.00
100/010/001  uduuuuudduuu              106.842                                0.00

The order that is called the lowest from here on, polymorph S6
uuuuuuuuuuuu in 100/010/001

Heisenberg fit, E = −Σ J s·s′ over pairs of unit spins within 10.25 Å, polymorph S6: 33 orders, rms energy 140.144 meV, rms miss of an order that is left out 10.847 meV
pair   distance (Å)  pairs a cell  J (meV)         error (meV)
Fe–Fe  2.99–3.04     36            5.930           0.180
Fe–Fe  5.19–5.29     36            -0.712          0.202
Fe–Fe  5.49–5.67     16            0.256           0.212
Fe–Fe  5.73–5.74     2             not determined
Fe–Fe  6.00–6.08     36            -0.719          0.144
Fe–Fe  6.25–6.45     14            0.139           0.174
Fe–Fe  6.47–6.48     4             not determined
Fe–Fe  6.95–7.14     32            not determined
Fe–Fe  7.17–7.20     4             not determined
Fe–Fe  7.93–8.13     76            not determined
Fe–Fe  8.14–8.33     28            not determined
Fe–Fe  8.36–8.38     4             not determined
Fe–Fe  8.69–8.81     16            not determined
Fe–Fe  8.90–9.10     35            not determined
Fe–Fe  9.10–9.30     27            not determined
Fe–Fe  9.31–9.41     12            not determined
Fe–Fe  9.70–9.88     7             not determined
Fe–Fe  9.92–10.12    11            not determined
Fe–Fe  10.13–10.25   15            not determined

Our DFT code, HSE06, polymorph S6, the lowest order, run in supercell 100/020/001
Crystal: 120 atoms, lattice volume = 1430.149 Å³
Magnetization: 118.5000 μB (731.2500 up, 612.7500 down)
Absolute magnetization: 121.4344 μB (∫|ρ↑−ρ↓|, with the PAW one-centre terms)
E sigma→0 (E₀):  -329407.022928 eV

Our DFT code, HSE06, polymorph S6, a rival (ddddddddududdddddddddddd in 100/020/001), run in supercell 100/020/001
Crystal: 120 atoms, lattice volume = 1430.149 Å³
Magnetization: -98.5000 μB (622.7500 up, 721.2500 down)
Absolute magnetization: 120.6071 μB (∫|ρ↑−ρ↓|, with the PAW one-centre terms)
E sigma→0 (E₀):  -329406.990727 eV

That rival above the lowest order, polymorph S6. It is the closest among the orders that fit one supercell with the lowest, kept their moments before the hybrid and differ from it in the fitted pairs' alignments. The hybrid's difference is rounded to a hundredth of a meV
functional  meV a primitive cell
r²SCAN+U    19.883
HSE06       16.100
a hybrid run here has next to no gap, so its net moment needn't follow its count of spins, and the difference can include a change of band filling

Classical Monte Carlo on the fitted couplings, without anisotropy, polymorph S6. Those that aren't determined keep the damped fit's own values. The order parameter m is the root of the spins' share in their strongest wavevector, and the other columns are the largest cell's. χ is from the net moment's mean square with nothing subtracted, so in a cell with a net moment it grows with the cell
T (K)  m, 480 spins  m, 672 spins  m, 3840 spins  C (k_B a spin)  χ (μB/T a spin)  net moment / saturation  wavevector
11     0.742         0.872         0.785          1.01            789              0.785                    0 0 0
14.6   0.811         0.732         0.735          1.06            523              0.734                    0 0 0
19.3   0.737         0.687         0.564          1.18            216              0.543                    0 0 0
23.9   0.684         0.679         0.586          1.01            201              0.583                    0 0 0
31.7   0.644         0.659         0.507          1.07            107              0.490                    0 0 0
42.1   0.556         0.548         0.368          1.55            27.5             0.274                    0 0 0.25
52     0.433         0.367         0.209          1.45            4.48             0.121                    0 0 0.25
69.1   0.329         0.297         0.147          0.83            0.586            0.050                    0 0 0.25
85.4   0.312         0.277         0.130          0.87            0.259            0.037                    0.05 0 0.75

Peaks in that Monte Carlo, polymorph S6
spins  peak of m's variance (K)  maximum of smoothed C (K)  its height (k_B a spin)
480    7.52                      45.2                       1.48
672    16.78                     48.5                       1.47
3840   35.58                     42.1                       1.45
peak of m's variance for 8 sets of couplings drawn from the fit's errors, each cooled through half as many temperatures, 480 spins (K): 34.28, 23.6, 24.28, 23.05, 44.47, 37.21, 34.56, 20.4
their standard deviation (K): 8.57
m at the lowest temperature (2 K), from the smallest cell to the largest: 0.960, 0.971, 0.919
the largest cell's strongest wavevector at the 37 temperatures below the peak: 0 0 0 at 30; 0 0 0.25 at 7
its highest m there: 0.926
changes of that wavevector where m > 0.7: 8.27–8.88 K, [0.0, 0.0, 0.0] to [0.0, 0.0, 0.25]; 8.88–10.0 K, [0.0, 0.0, 0.25] to [0.0, 0.0, 0.0]

The lowest order after its own relaxation in r²SCAN+U+D4, polymorph S6
state         atoms  volume (Å³ an atom)  space group  E (eV)         gap (eV)  moments (μB)
lowest order  60     11.918               Pm           -164912.91449  0.0       O |m| 0.26 to 0.31 Fe |m| 4.03 to 4.06



Our DFT code, the lowest of the runs with spin–orbit coupling, polymorph S6. Fully relativistic potentials give this energy a zero of its own.
Magnetization: |M| = 59.6333 μB,  M = (+10.5491, -0.0119, +58.6928) μB
E sigma→0 (E₀):  -164871.497728 eV
--- Hubbard shell moments (per corrected site; Tr N in electrons; μ in μ_B) ---
  shell 0 (Fe): Tr N=5.7250  μ_S=(+0.7497, -0.0008, +4.1710)  μ_L=(+0.0020, -0.0000, +0.0129)  μ=(+0.7517, -0.0009, +4.1839)
  shell 1 (Fe): Tr N=5.7317  μ_S=(+0.7478, -0.0008, +4.1606)  μ_L=(+0.0025, -0.0000, +0.0151)  μ=(+0.7503, -0.0008, +4.1757)
  shell 2 (Fe): Tr N=5.7277  μ_S=(+0.7493, -0.0008, +4.1687)  μ_L=(+0.0023, -0.0000, +0.0129)  μ=(+0.7516, -0.0008, +4.1815)
  shell 3 (Fe): Tr N=5.7310  μ_S=(+0.7483, -0.0008, +4.1633)  μ_L=(+0.0022, -0.0000, +0.0139)  μ=(+0.7506, -0.0008, +4.1772)
  shell 4 (Fe): Tr N=5.7306  μ_S=(+0.7488, -0.0008, +4.1659)  μ_L=(+0.0023, -0.0000, +0.0126)  μ=(+0.7511, -0.0008, +4.1784)
  (the other shells' lines are left out)
